# Powder patterns and thermal motion: K2TlAgHg2Sb6O18, polymorph F1-15

DFT here is VASP in r²SCAN+rVV10.

The nominal charges in K2TlAgHg2Sb6O18 are K +1, Tl +1, Ag +1, Hg +1, Sb +5 and O -2.

Conventional cell of polymorph F1-15 at 300 K, from DFT's static cell and the learned potential's expansion by zero-point and thermal motion together
| Space group | a (Å) | b | c | α (°) | β | γ |
| --- | --- | --- | --- | --- | --- | --- |
| P1 | 7.383 | 10.444 | 12.750 | 114.0 | 106.4 | 90.0 |

Its highest X-ray peaks from 2θ = 3.1° to 70°, simulated for a wavelength of 1.5406 Å and lines 0.12° wide, each given by the reflection that adds the most at its top, and how far the learned potential's own cell would shift that
| h k l | d (Å) | 2θ (°) | Peak's height (highest = 100) | Shift in 2θ (°) |
| --- | --- | --- | --- | --- |
| 0 0 1 | 11.077 | 7.98 | 42 | 0.05 |
| 0 1 0 | 9.459 | 9.34 | 18 | 0.05 |
| 1 1 −4 | 3.137 | 28.43 | 24 | 0.16 |
| 2 2 −2 | 3.015 | 29.61 | 100 | 0.18 |
| 2 0 2 | 2.621 | 34.18 | 16 | 0.23 |
| 0 0 6 | 1.846 | 49.32 | 14 | 0.31 |

Mean square displacements in F1-15 at 300 K, in the learned potential (Å²)
| O | K | Ag | Sb | Hg | Tl |
| --- | --- | --- | --- | --- | --- |
| 0.0070 | 0.0400 | 0.0215 | 0.0030 | 0.0192 | 0.0160 |

Limits and warnings
Texture, absorption, anomalous scattering and diffuse scattering are left out.
Neutrons are strongly absorbed by natural Hg, and that absorption is left out.
For Hg in F1-15 58% of the rms force isn't harmonic at 300 K, so that element's motion is rough from there.
No separate long-range electric term is added to the phonons, so the splitting of longitudinal from transverse optical modes is missing at Γ and rough near it.


The expansion behind the warm cell proved to hang on the size of the strains used to find it, so that cell and its lines' angles
  are rough.